# A search for the first reaction for S8: Fe2CN2O

Its self-consistent runs, the preliminary ones and those for corrections included. Energies and band edges depend on the cutoff and k-points, and different programs and functionals share no zero
| Program | Functional | Cutoff (eV) | Cell | Å³/atom | k-points | Energy (eV) | Pressure (GPa) | Largest force (eV/Å) |
| --- | --- | --- | --- | --- | --- | --- | --- | --- |
| VASP | r2scan+rvv10 (spin) | 500 | N4 | 22.291 | 15 | −36.05273 |  | 0.8849 |
| VASP | r2scan+rvv10 | 600 | N4 | 20.298 | 9 | −36.10098 | 0.019 | 0.0264 |
| VASP | r2scan+rvv10 | 600 | N4 | 20.020 | 9 | −36.10134 | 0.048 | 0.0305 |
| VASP | r2scan+rvv10 | 600 | N4 | 20.020 | 39 | −36.10165 | −0.016 | 0.0299 |
| VASP | r2scan+rvv10 (spin) | 500 | Fe1N1 | 9.249 | 16 | −24.28731 |  | 0.0000 |
| VASP | r2scan+rvv10 (spin) | 600 | Fe1N1 | 9.149 | 47 | −24.37479 | 0.122 | 0.0000 |
| VASP | r2scan+rvv10 (spin) | 600 | Fe1N1 | 9.149 | 47 | −24.37478 | 0.127 | 0.0000 |
| VASP | r2scan+rvv10 (spin) | 500 | Fe1N1 | 9.149 | 84 | −24.30149 |  | 0.0000 |
| VASP | r2scan+rvv10 | 500 | Fe1N1 | 9.149 | 84 | −24.30149 |  | 0.0000 |
| VASP | r2scan+rvv10 (spin) | 500 | Fe2N2 | 9.149 | 144 | −48.42836 |  | 0.0000 |
| VASP | r2scan+rvv10 | 500 | Fe1N1 | 9.149 | 104 | −24.29823 |  | 0.0000 |
| VASP | r2scan+rvv10 (spin) | 500 | Fe2N2 | 9.149 | 144 | −48.59631 |  | 0.0002 |
| VASP | r2scan+rvv10 (spin) | 500 | Fe4N4 | 9.149 | 89 | −97.19384 |  | 0.0000 |
| VASP | r2scan+rvv10 | 500 | Fe1N1 | 9.149 | 119 | −24.29937 |  | 0.0000 |
| VASP | r2scan+rvv10 (spin) | 500 | Fe4N4 | 9.149 | 98 | −97.19507 |  | 0.0007 |
| VASP | r2scan+rvv10 (spin) | 500 | Fe4N4 | 9.149 | 111 | −97.19343 |  | 0.0062 |
| VASP | r2scan+rvv10 | 500 | Fe1N1 | 9.149 | 145 | −24.29866 |  | 0.0000 |
| VASP | r2scan+rvv10 (spin) | 500 | Fe1N1 | 10.441 | 72 | −23.88337 |  | 0.0000 |
| VASP | r2scan+rvv10 (spin) | 500 | Fe2N2 | 10.441 | 100 | −49.00031 |  | 0.0000 |
| VASP | r2scan+rvv10 (spin) | 600 | Fe2N2 | 10.825 | 30 | −49.18834 | −0.010 | 0.0000 |
| VASP | r2scan+rvv10 (spin) | 600 | Fe2N2 | 10.807 | 30 | −49.18868 | 0.009 | 0.0000 |
| VASP | r2scan+rvv10 (spin) | 600 | Fe2N2 | 10.807 | 245 | −49.18965 | 0.109 | 0.0000 |
| VASP | r2scan+rvv10 | 600 | Fe1N1 | 9.149 | 195 | −24.37834 | 0.110 | 0.0000 |
| VASP | r2scan+rvv10 (spin) | 500 | Fe1N1 | 10.808 | 72 | −23.89356 |  | 0.0000 |
| VASP | r2scan+rvv10 (spin) | 500 | Fe2N2 | 10.808 | 100 | −49.03293 |  | 0.0000 |
| VASP | r2scan+rvv10 (spin) | 500 | Fe2N2 | 10.808 | 98 | −48.71783 |  | 1.1766 |
| VASP | r2scan+rvv10 (spin) | 600 | Fe2N2 | 10.903 | 28 | −49.03655 | −0.090 | 0.0397 |
| VASP | r2scan+rvv10 (spin) | 600 | Fe2N2 | 10.903 | 58 | −49.03649 | −0.085 | 0.0393 |
| VASP | r2scan+rvv10 (spin) | 500 | Fe6O8 | 10.751 | 4 | −159.30043 |  | 0.0158 |
| VASP | r2scan+rvv10 (spin) | 600 | Fe6O8 | 10.684 | 8 | −159.68650 | 0.069 | 0.0109 |
| VASP | r2scan+rvv10 | 500 | Fe6O8 | 10.684 | 10 | −150.12414 |  | 0.5144 |
| VASP | r2scan+rvv10 (spin) | 500 | Fe6O8 | 10.684 | 10 | −159.29487 |  | 0.0166 |
| VASP | r2scan+rvv10 (spin) | 500 | Fe6O8 | 10.684 | 18 | −159.90878 |  | 0.4779 |
| VASP | r2scan+rvv10 (spin) | 500 | Fe6O8 | 10.684 | 10 | −160.63191 |  | 0.5366 |
| VASP | r2scan+rvv10 (spin) | 600 | Fe6O8 | 10.342 | 8 | −161.18674 | −0.220 | 0.0021 |
| VASP | r2scan+rvv10 (spin) | 600 | Fe6O8 | 10.342 | 20 | −161.19272 | −0.548 | 0.0293 |
| VASP | r2scan+rvv10 (spin) | 500 | Si8C8 | 10.349 | 7 | −153.65641 |  | 0.0228 |
| VASP | r2scan+rvv10 | 600 | Si8C8 | 10.296 | 5 | −153.57508 | 0.012 | 0.0018 |
| VASP | r2scan+rvv10 | 600 | Si8C8 | 10.296 | 28 | −153.70721 | −0.020 | 0.0181 |
| VASP | r2scan+rvv10 (spin) | 500 | Si1C1 | 10.343 | 16 | −19.20202 |  | 0.0000 |
| VASP | r2scan+rvv10 | 600 | Si1C1 | 10.300 | 10 | −19.17988 | 0.014 | 0.0000 |
| VASP | r2scan+rvv10 | 600 | Si1C1 | 10.300 | 47 | −19.21317 | −0.073 | 0.0000 |
| VASP | r2scan+rvv10 (spin) | 500 | Si16C16 | 10.354 | 7 | −307.31152 |  | 0.0319 |
| VASP | r2scan+rvv10 | 600 | Si16C16 | 10.295 | 5 | −307.14578 | 0.015 | 0.0020 |
| VASP | r2scan+rvv10 | 600 | Si16C16 | 10.295 | 14 | −307.41303 | −0.006 | 0.0165 |
| VASP | r2scan+rvv10 (spin) | 500 | Si3O6 | 12.652 | 13 | −88.07432 |  | 0.0494 |
| VASP | r2scan+rvv10 | 600 | Si3O6 | 12.206 | 7 | −88.09408 | −0.076 | 0.0245 |
| VASP | r2scan+rvv10 | 600 | Si3O6 | 12.206 | 27 | −88.09413 | −0.072 | 0.0242 |
| VASP | r2scan+rvv10 (spin) | 500 | Fe2N2 | 9.892 | 21 | −47.95422 |  | 0.6244 |
| VASP | r2scan+rvv10 (spin) | 600 | Fe2N2 | 9.209 | 24 | −48.27716 | 0.269 | 0.0051 |
| VASP | r2scan+rvv10 (spin) | 600 | Fe2N2 | 9.201 | 24 | −48.27719 | 0.289 | 0.0010 |
| VASP | r2scan+rvv10 (spin) | 500 | Fe2N2 | 9.209 | 64 | −48.10618 |  | 0.1181 |
| VASP | r2scan+rvv10 | 500 | Fe2N2 | 9.209 | 64 | −48.10619 |  | 0.1168 |
| VASP | r2scan+rvv10 (spin) | 500 | Fe2N2 | 9.209 | 64 | −48.10618 |  | 0.1180 |
| VASP | r2scan+rvv10 (spin) | 500 | Fe4N4 | 9.209 | 100 | −96.13787 |  | 0.7965 |
| VASP | r2scan+rvv10 | 500 | Fe2N2 | 9.209 | 76 | −48.10175 |  | 0.2082 |
| VASP | r2scan+rvv10 (spin) | 500 | Fe4N4 | 9.209 | 100 | −96.41500 |  | 0.1872 |
| VASP | r2scan+rvv10 (spin) | 500 | Fe4N4 | 9.209 | 58 | −96.20117 |  | 0.1547 |
| VASP | r2scan+rvv10 | 500 | Fe2N2 | 9.209 | 80 | −48.10076 |  | 0.1528 |
| VASP | r2scan+rvv10 (spin) | 500 | Fe8N8 | 9.209 | 56 | −192.96241 |  | 0.3089 |
| VASP | r2scan+rvv10 (spin) | 500 | Fe2N2 | 10.509 | 64 | −47.64510 |  | 0.3422 |
| VASP | r2scan+rvv10 (spin) | 500 | Fe2N2 | 10.509 | 64 | −48.30857 |  | 1.2241 |
| VASP | r2scan+rvv10 (spin) | 500 | Fe4N4 | 10.509 | 80 | −97.18745 |  | 0.9866 |
| VASP | r2scan+rvv10 (spin) | 500 | Fe2N2 | 10.509 | 64 | −47.64344 |  | 0.3989 |
| VASP | r2scan+rvv10 (spin) | 600 | Fe8N8 | 10.937 | 12 | −196.48118 | 0.028 | 0.0046 |
| VASP | r2scan+rvv10 (spin) | 600 | Fe8N8 | 10.940 | 12 | −196.48316 | 0.067 | 0.0055 |
| VASP | r2scan+rvv10 (spin) | 600 | Fe4N4 | 10.954 | 24 | −98.18368 | 0.075 | 0.0197 |
| VASP | r2scan+rvv10 (spin) | 600 | Fe4N4 | 10.961 | 16 | −98.18805 | −0.026 | 0.0096 |
| VASP | r2scan+rvv10 (spin) | 600 | Fe2N2 | 11.176 | 24 | −48.77610 | 0.001 | 0.0126 |
| VASP | r2scan+rvv10 (spin) | 600 | Fe8N8 | 10.940 | 30 | −196.48268 | −0.023 | 0.0060 |
| VASP | r2scan+rvv10 (spin) | 600 | Fe4N4 | 10.961 | 52 | −98.18451 | −0.018 | 0.0086 |
| VASP | r2scan+rvv10 (spin) | 500 | Fe2N2 | 10.940 | 56 | −47.61835 |  | 0.2284 |
| VASP | r2scan+rvv10 (spin) | 500 | Fe2N2 | 10.940 | 56 | −48.43897 |  | 1.1967 |
| VASP | r2scan+rvv10 (spin) | 500 | Fe4N4 | 10.940 | 72 | −97.27843 |  | 1.0286 |
| VASP | r2scan+rvv10 (spin) | 500 | Fe8N8 | 10.940 | 56 | −195.85544 |  | 0.1720 |
| VASP | r2scan+rvv10 (spin) | 500 | Fe2N2 | 10.940 | 76 | −47.62039 |  | 0.2106 |
| VASP | r2scan+rvv10 (spin) | 500 | Fe4N4 | 10.940 | 72 | −97.87004 |  | 0.2216 |
| VASP | r2scan+rvv10 (spin) | 600 | Fe2N2 | 11.173 | 24 | −48.77828 | −0.015 | 0.0126 |
| VASP | r2scan+rvv10 (spin) | 600 | Fe2N2 | 11.173 | 56 | −48.77708 | −0.053 | 0.0129 |
